# More states and competing phases in DFT: K2Ca2Ge3F18

DFT here is VASP in r²SCAN+rVV10.

S4, as DFT relaxed it:
P1; a 4.851, b 9.452, c 15.583, α 89.3, β 82.7, γ 89.9
K 0.565 0.811 0.926
K 0.103 0.680 0.433
K 0.336 0.189 0.066
K 0.609 0.326 0.539
Ca 0.667 0.402 0.827
Ca 0.119 0.144 0.341
Ca 0.825 0.902 0.677
Ca 0.305 0.650 0.156
Ge 0.318 0.584 0.695
Ge 0.679 0.935 0.188
Ge 0.184 0.082 0.808
Ge 0.750 0.431 0.309
Ge 0.983 0.507 0.999
Ge 0.445 0.987 0.495
F 0.300 0.944 0.397
F 0.479 0.798 0.251
F 0.578 0.040 0.593
F 0.071 0.102 0.702
F 0.109 0.451 0.098
F 0.576 0.550 0.386
F 0.439 0.619 0.799
F 0.869 0.574 0.901
F 0.947 0.370 0.396
F 0.935 0.211 0.851
F 0.496 0.877 0.099
F 0.545 0.720 0.646
F 0.013 0.565 0.278
F 0.564 0.484 0.222
F 0.100 0.446 0.748
F 0.601 0.456 0.682
F 0.404 0.063 0.220
F 0.851 0.984 0.278
F 0.928 0.942 0.825
F 0.427 0.945 0.767
F 0.852 0.065 0.117
F 0.288 0.055 0.914
F 0.950 0.299 0.245
F 0.227 0.538 0.591
F 0.159 0.894 0.558
F 0.646 0.830 0.485
F 0.236 0.146 0.495
F 0.726 0.089 0.437
F 0.783 0.351 0.993
F 0.280 0.423 0.937
F 0.685 0.594 0.058
F 0.176 0.668 0.009
F 0.943 0.804 0.159
F 0.039 0.707 0.717
F 0.494 0.296 0.342
F 0.448 0.212 0.780
K has 6 or 8 F at 2.52–3.11 Å; Ca has 7 or 8 F at 2.24–2.54 Å; Ge has 6 F at 1.77–1.85 Å.

The relaxation of S4 on the coarser k-mesh, printed by the script:
step   energy/eV  volume/Å³  force/(eV/Å)  pressure/GPa  cycles
   1  -421.70223    708.752        0.5262         1.318      19
   2  -421.69101    694.668        0.5245         2.497      12
   3  -421.84748    703.293        0.0951        -0.105      15
   4   -421.8447    706.327        0.0621        -0.104      14
   5   -421.8552    707.777        0.0413        -0.094      13
   6  -421.85191    709.164        0.0571        -0.342      18
   7  -421.85533    708.679        0.0073        -0.239      12

VASP's OSZICAR for S4, on the final 5×3×2 k-mesh:
       N       E                     dE             d eps       ncg     rms          rms(c)
DAV:   1    -0.421856269874E+03   -0.42186E+03   -0.18750E-05  7150   0.333E-02    0.147E-02
DAV:   2    -0.421856271330E+03   -0.14565E-05   -0.11916E-05  6440   0.204E-02    0.198E-02
DAV:   3    -0.421856271698E+03   -0.36817E-06   -0.30959E-06  5920   0.132E-02    0.263E-02
DAV:   4    -0.421856271620E+03    0.78820E-07   -0.18589E-06  5420   0.215E-02    0.253E-02
DAV:   5    -0.421856271717E+03   -0.97745E-07   -0.82109E-07  5440   0.162E-02
   1 F= -.42185627E+03 E0= -.42185627E+03  d E =-.963734E-18

S5, as DFT relaxed it:
P1; a 4.785, b 9.507, c 15.697, α 90.5, β 97.7, γ 90.8
K 0.464 0.805 0.411
K 0.961 0.692 0.922
K 0.253 0.299 0.065
K 0.759 0.222 0.565
Ca 0.915 0.145 0.834
Ca 0.474 0.354 0.327
Ca 0.719 0.657 0.665
Ca 0.281 0.854 0.148
Ge 0.285 0.430 0.801
Ge 0.914 0.571 0.181
Ge 0.113 0.944 0.681
Ge 0.837 0.074 0.298
Ge 0.600 0.995 0.990
Ge 0.107 0.516 0.489
F 0.226 0.060 0.605
F 0.186 0.440 0.208
F 0.467 0.562 0.870
F 0.628 0.201 0.231
F 0.492 0.044 0.091
F 0.289 0.356 0.515
F 0.928 0.673 0.459
F 0.811 0.054 0.696
F 0.095 0.632 0.092
F 0.975 0.821 0.756
F 0.643 0.134 0.384
F 0.565 0.305 0.822
F 0.724 0.447 0.109
F 0.660 0.707 0.155
F 0.395 0.823 0.677
F 0.895 0.846 0.597
F 0.087 0.217 0.327
F 0.024 0.956 0.370
F 0.281 0.073 0.938
F 0.131 0.359 0.893
F 0.295 0.038 0.772
F 0.075 0.301 0.736
F 0.745 0.518 0.270
F 0.132 0.701 0.246
F 0.990 0.548 0.779
F 0.431 0.493 0.709
F 0.020 0.024 0.210
F 0.569 0.939 0.267
F 0.713 0.945 0.889
F 0.776 0.163 0.982
F 0.423 0.828 0.998
F 0.917 0.918 0.044
F 0.401 0.620 0.543
F 0.950 0.506 0.588
F 0.266 0.527 0.391
F 0.812 0.410 0.438
K has 7 to 9 F at 2.58–3.12 Å; Ca has 7 or 8 F at 2.23–2.55 Å; Ge has 6 F at 1.77–1.84 Å.

The relaxation of S5 on the coarser k-mesh, printed by the script:
step   energy/eV  volume/Å³  force/(eV/Å)  pressure/GPa  cycles
   1  -421.68543    712.709         0.531         1.642      18
   2  -421.67592    698.544        0.5464         2.468      12
   3  -421.83529    706.788        0.0503         -0.14      13
   4  -421.83089    705.665        0.0898        -0.006      15
   5  -421.84619    707.452        0.0232         0.027      14

VASP's OSZICAR for S5, on the final 5×3×2 k-mesh:
       N       E                     dE             d eps       ncg     rms          rms(c)
DAV:   1    -0.421833746532E+03   -0.42183E+03   -0.95004E+00 11830   0.198E+01    0.311E+00
DAV:   2    -0.421844131848E+03   -0.10385E-01   -0.14038E+00 14780   0.975E+00    0.451E+00
DAV:   3    -0.421857439542E+03   -0.13308E-01   -0.11146E-01 13690   0.164E+00    0.468E+00
DAV:   4    -0.421857329932E+03    0.10961E-03   -0.68171E-03 16220   0.414E-01    0.488E+00
DAV:   5    -0.421849021938E+03    0.83080E-02   -0.97821E-02 12590   0.473E+00    0.287E+00
DAV:   6    -0.421850391415E+03   -0.13695E-02   -0.65810E-02 13280   0.215E+00    0.599E+00
DAV:   7    -0.421845506250E+03    0.48852E-02   -0.26338E-02 12100   0.281E+00    0.416E+00
DAV:   8    -0.421845892623E+03   -0.38637E-03   -0.79317E-03 12250   0.168E+00    0.226E+00
DAV:   9    -0.421845690750E+03    0.20187E-03   -0.71028E-03 13190   0.140E+00    0.558E-01
DAV:  10    -0.421845884362E+03   -0.19361E-03   -0.40427E-03 14600   0.858E-01    0.391E-01
DAV:  11    -0.421845948371E+03   -0.64009E-04   -0.30452E-03 13630   0.757E-01    0.262E-01
DAV:  12    -0.421845980732E+03   -0.32361E-04   -0.34622E-04 12320   0.795E-02    0.276E-01
DAV:  13    -0.421845970879E+03    0.98532E-05   -0.18429E-05  6730   0.478E-02
   1 F= -.42184597E+03 E0= -.42184597E+03  d E =-.414280E-36

S6, as DFT relaxed it:
P1; a 4.828, b 9.202, c 15.640, α 90.0, β 84.2, γ 90.0
K 0.611 0.810 0.929
K 0.111 0.689 0.429
K 0.334 0.188 0.072
K 0.833 0.310 0.572
Ca 0.637 0.347 0.845
Ca 0.137 0.152 0.345
Ca 0.807 0.847 0.656
Ca 0.307 0.651 0.155
Ge 0.181 0.560 0.692
Ge 0.682 0.939 0.192
Ge 0.262 0.060 0.809
Ge 0.763 0.439 0.310
Ge 0.972 0.499 0.000
Ge 0.472 0.999 0.500
F 0.353 0.952 0.399
F 0.480 0.802 0.253
F 0.591 0.047 0.602
F 0.076 0.014 0.720
F 0.091 0.451 0.102
F 0.589 0.569 0.380
F 0.368 0.515 0.782
F 0.853 0.547 0.899
F 0.959 0.382 0.399
F 0.011 0.199 0.842
F 0.486 0.882 0.102
F 0.432 0.699 0.659
F 0.029 0.573 0.277
F 0.577 0.485 0.220
F 0.915 0.426 0.724
F 0.355 0.430 0.622
F 0.415 0.072 0.224
F 0.868 0.985 0.281
F 0.089 0.930 0.879
F 0.529 0.926 0.777
F 0.854 0.070 0.122
F 0.459 0.116 0.899
F 0.965 0.302 0.248
F 0.985 0.616 0.602
F 0.165 0.913 0.553
F 0.655 0.830 0.506
F 0.289 0.169 0.495
F 0.779 0.086 0.448
F 0.789 0.330 0.995
F 0.279 0.412 0.948
F 0.666 0.586 0.053
F 0.156 0.668 0.006
F 0.933 0.800 0.159
F 0.979 0.697 0.754
F 0.512 0.300 0.342
F 0.465 0.197 0.748
K has 8 F at 2.61–2.97 Å; Ca has 8 F at 2.26–2.53 Å; Ge has 6 F at 1.77–1.85 Å.

The relaxation of S6 on the coarser k-mesh, printed by the script:
step   energy/eV  volume/Å³  force/(eV/Å)  pressure/GPa  cycles
   1  -421.66263    708.462         0.521         2.094      11
   2  -421.60945    722.721        0.4983          0.96      19
   3  -421.81386    706.117        0.0551        -0.264      14
   4  -421.81472    701.797        0.0898             0      17
   5  -421.83014    700.816        0.0295        -0.153      14
   6  -421.81531      694.1         0.085         0.079      32
   7  -421.83181    693.683        0.0935         0.502      12
   8   -421.8498    694.841        0.1406         0.312      11
   9  -421.86331     694.92        0.1645         0.505      14
  10  -421.88341    697.549        0.1249         0.391      14
  11  -421.89552    698.116        0.1587         0.264      17
  12  -421.91616     698.47        0.1802          0.26      13
  13  -421.94536    698.923         0.232         0.105      13
  14  -421.97848    699.318        0.3117        -0.113      12
  15  -422.01957    699.007        0.4131        -0.213      14
  16  -422.05576    699.034        0.6486        -0.417      12
  17  -422.10242    698.751        0.8166        -0.507      15
  18  -422.17649    698.258         0.793        -0.572      13
  19  -422.24638    697.463        0.5813        -0.457      15
  20  -422.29533    696.844        0.7545        -0.565      13
  21  -422.31862    695.273        0.5045         0.018      16
  22  -422.35381    695.784        0.3824          0.07      13
  23  -422.37026    695.079        0.3604        -0.185      16
  24  -422.40384    693.247        0.4073         -0.19      14
  25  -422.42523    692.344        0.1852         0.226      13
  26  -422.42759    693.476        0.1254        -0.029      15
  27   -422.4405    692.536        0.1315        -0.003      14
  28  -422.44253    691.673        0.1619         0.002      12
  29  -422.44933    691.662        0.0496         0.106      16
  30  -422.45006    691.554        0.0632        -0.933      17
  31  -422.36731    686.272         0.322         0.385      16
  32  -422.44868    689.427        0.0745         0.182      14
  33  -422.45067      689.3        0.0582         0.275      12
  34  -422.45109    689.761        0.0456         0.267      12
  35  -422.45186    689.945        0.0218         0.283      13
  36  -422.45213    690.161        0.0213         0.388      12
  37  -422.45221    691.278        0.0609         0.207      13
  38  -422.45293    691.247        0.0261         0.163      15

VASP's OSZICAR for S6, on the final 5×3×2 k-mesh:
       N       E                     dE             d eps       ncg     rms          rms(c)
DAV:   1    -0.422425924332E+03   -0.42243E+03   -0.91381E+00 11640   0.199E+01    0.323E+00
DAV:   2    -0.422455096860E+03   -0.29173E-01   -0.12729E+00 15250   0.861E+00    0.424E+00
DAV:   3    -0.422465810774E+03   -0.10714E-01   -0.79583E-02 13390   0.140E+00    0.455E+00
DAV:   4    -0.422463688100E+03    0.21227E-02   -0.54278E-03 16030   0.697E-01    0.459E+00
DAV:   5    -0.422464719470E+03   -0.10314E-02   -0.27264E-02 12410   0.354E+00    0.730E+00
DAV:   6    -0.422473695596E+03   -0.89761E-02   -0.18548E-02 13880   0.160E+00    0.977E+00
DAV:   7    -0.422477378238E+03   -0.36826E-02   -0.67371E-03 14690   0.502E-01    0.109E+01
DAV:   8    -0.422478705582E+03   -0.13273E-02   -0.13595E-03 15150   0.207E-01    0.110E+01
DAV:   9    -0.422474036783E+03    0.46688E-02   -0.18504E-03 12740   0.538E-01    0.105E+01
DAV:  10    -0.422463832882E+03    0.10204E-01   -0.12441E-02 11970   0.164E+00    0.800E+00
DAV:  11    -0.422455399783E+03    0.84331E-02   -0.24020E-02 12850   0.207E+00    0.450E+00
DAV:  12    -0.422456493601E+03   -0.10938E-02   -0.41625E-03 14160   0.496E-01    0.484E+00
DAV:  13    -0.422456233986E+03    0.25961E-03   -0.32110E-04 13070   0.142E-01    0.460E+00
DAV:  14    -0.422456404048E+03   -0.17006E-03   -0.33399E-05  7420   0.692E-02    0.479E+00
DAV:  15    -0.422453100164E+03    0.33039E-02   -0.25187E-02 12180   0.203E+00    0.218E-01
DAV:  16    -0.422453849475E+03   -0.74931E-03   -0.43413E-03 13900   0.532E-01    0.633E-01
DAV:  17    -0.422454083057E+03   -0.23358E-03   -0.97925E-04 13150   0.307E-01    0.113E+00
DAV:  18    -0.422453433693E+03    0.64936E-03   -0.16826E-03 12830   0.663E-01    0.361E-01
DAV:  19    -0.422453305021E+03    0.12867E-03   -0.42927E-04 13730   0.234E-01    0.124E-01
DAV:  20    -0.422453308305E+03   -0.32842E-05   -0.11456E-04 10530   0.701E-02
   1 F= -.42245331E+03 E0= -.42245331E+03  d E =-.811161E-40

S7, as DFT relaxed it:
P1; a 4.763, b 9.468, c 15.820, α 89.0, β 81.5, γ 88.2
K 0.560 0.207 0.073
K 0.622 0.292 0.569
K 0.420 0.816 0.936
K 0.464 0.703 0.419
Ca 0.530 0.650 0.155
Ca 0.484 0.851 0.678
Ca 0.556 0.152 0.335
Ca 0.450 0.367 0.836
Ge 0.942 0.433 0.307
Ge 0.870 0.072 0.815
Ge 0.131 0.934 0.191
Ge 0.893 0.560 0.691
Ge 0.995 0.514 0.995
Ge 0.033 0.990 0.500
F 0.769 0.002 0.596
F 0.735 0.199 0.745
F 0.294 0.981 0.404
F 0.876 0.983 0.281
F 0.206 0.573 0.898
F 0.687 0.677 0.769
F 0.210 0.481 0.220
F 0.792 0.456 0.094
F 0.759 0.670 0.610
F 0.910 0.795 0.165
F 0.641 0.163 0.902
F 0.162 0.289 0.339
F 0.574 0.455 0.700
F 0.998 0.449 0.775
F 0.703 0.570 0.275
F 0.059 0.552 0.379
F 0.579 0.960 0.798
F 0.087 0.983 0.728
F 0.995 0.058 0.120
F 0.370 0.068 0.218
F 0.964 0.945 0.891
F 0.398 0.875 0.102
F 0.072 0.448 0.610
F 0.663 0.376 0.392
F 0.795 0.102 0.446
F 0.189 0.148 0.530
F 0.884 0.836 0.466
F 0.267 0.881 0.556
F 0.809 0.682 0.011
F 0.261 0.581 0.053
F 0.725 0.450 0.938
F 0.180 0.345 0.981
F 0.154 0.184 0.829
F 0.797 0.307 0.240
F 0.186 0.673 0.691
F 0.300 0.805 0.255
K has 7 to 9 F at 2.58–3.15 Å; Ca has 7 or 8 F at 2.22–2.57 Å; Ge has 6 F at 1.77–1.83 Å.

The relaxation of S7 on the coarser k-mesh, printed by the script:
step   energy/eV  volume/Å³  force/(eV/Å)  pressure/GPa  cycles
   1  -421.68322    706.919        0.5273         1.944      11
   2  -421.67864    692.869        0.5279         2.454      12
   3  -421.82531     701.18        0.1124        -0.217      13
   4  -421.81776    700.722        0.1268        -0.073      15
   5  -421.84075    701.914        0.0433         0.081      17
   6  -421.83867    697.666        0.0342          0.24      13
   7  -421.84548    699.827        0.0127         0.123      14
   8  -421.84808    699.827        0.0136         -0.08      19
   9  -421.80548    685.919        0.0379         0.812      12
  10  -421.84883    699.602        0.0082         0.083      19
  11  -421.84852     701.39        0.0201         0.036      12
  12  -421.84872     703.33        0.0131         0.022      15
  13  -421.81802    714.392        0.0597        -0.704      18
  14  -421.84665    705.239         0.015        -0.175      14

VASP's OSZICAR for S7, on the final 5×3×2 k-mesh:
       N       E                     dE             d eps       ncg     rms          rms(c)
DAV:   1    -0.421817072643E+03   -0.42182E+03   -0.93904E+00 11910   0.199E+01    0.381E+00
DAV:   2    -0.421845677778E+03   -0.28605E-01   -0.12607E+00 15300   0.778E+00    0.524E+00
DAV:   3    -0.421861724613E+03   -0.16047E-01   -0.81185E-02 13760   0.135E+00    0.587E+00
DAV:   4    -0.421846338176E+03    0.15386E-01   -0.30575E-02 14220   0.174E+00    0.361E+00
DAV:   5    -0.421843298232E+03    0.30399E-02   -0.30455E-02 13630   0.813E-01    0.202E+00
DAV:   6    -0.421843925277E+03   -0.62704E-03   -0.50827E-03 15830   0.506E-01    0.177E+00
DAV:   7    -0.421844063488E+03   -0.13821E-03   -0.57851E-04 14460   0.173E-01    0.133E+00
DAV:   8    -0.421843964567E+03    0.98921E-04   -0.76340E-04 12370   0.438E-01    0.570E-01
DAV:   9    -0.421843912488E+03    0.52079E-04   -0.31905E-04 14500   0.193E-01    0.340E-01
DAV:  10    -0.421843911933E+03    0.55492E-06   -0.72007E-05  9700   0.471E-02
   1 F= -.42184391E+03 E0= -.42184391E+03  d E =-.181472E-35

S10, as DFT relaxed it:
P-1; a 4.860, b 9.559, c 15.350, α 90.0, β 98.2, γ 91.2
K 2i 0.436 0.685 0.932
K 2i 0.881 0.808 0.449
Ca 2i 0.305 0.099 0.830
Ca 2i 0.861 0.392 0.317
Ge 2i 0.644 0.924 0.692
Ge 2i 0.209 0.579 0.187
Ge 1a 0.000 0.000 0.000
Ge 1h 0.500 0.500 0.500
F 2i 0.666 0.540 0.404
F 2i 0.466 0.714 0.215
F 2i 0.897 0.407 0.705
F 2i 0.891 0.087 0.094
F 2i 0.482 0.113 0.203
F 2i 0.603 0.205 0.359
F 2i 0.053 0.300 0.854
F 2i 0.307 0.558 0.079
F 2i 0.619 0.943 0.321
F 2i 0.117 0.946 0.253
F 2i 0.463 0.448 0.229
F 2i 0.037 0.567 0.831
F 2i 0.247 0.034 0.411
F 2i 0.780 0.600 0.566
F 2i 0.311 0.657 0.483
F 2i 0.238 0.139 0.983
F 2i 0.729 0.087 0.928
F 2i 0.903 0.794 0.716
K has 6 or 7 F at 2.52–2.89 Å; Ca has 7 or 8 F at 2.24–2.44 Å; Ge has 6 F at 1.77–1.83 Å.

The relaxation of S10 on the coarser k-mesh, printed by the script:
step   energy/eV  volume/Å³  force/(eV/Å)  pressure/GPa  cycles
   1  -421.58212    709.254        0.5107         1.648      11
   2    -421.569    695.157        0.5162         2.484      12
   3  -421.72945    704.595        0.0338        -0.158      14
   4  -421.72902    705.098        0.0434         0.033      14
   5  -421.73482    705.708        0.0139          0.03      15

VASP's OSZICAR for S10, on the final 5×3×2 k-mesh:
       N       E                     dE             d eps       ncg     rms          rms(c)
DAV:   1    -0.421744023623E+03   -0.42174E+03   -0.99489E+00 11680   0.208E+01    0.279E+00
DAV:   2    -0.421730790889E+03    0.13233E-01   -0.15328E+00 14710   0.110E+01    0.456E+00
DAV:   3    -0.421745050812E+03   -0.14260E-01   -0.15473E-01 13000   0.204E+00    0.412E+00
DAV:   4    -0.421737160286E+03    0.78905E-02   -0.31832E-02 13950   0.241E+00    0.312E+00
DAV:   5    -0.421736389433E+03    0.77085E-03   -0.30871E-02 13590   0.111E+00    0.122E+00
DAV:   6    -0.421735432364E+03    0.95707E-03   -0.48831E-03 14460   0.115E+00    0.757E-01
DAV:   7    -0.421735322032E+03    0.11033E-03   -0.14518E-03 15680   0.408E-01    0.514E-01
DAV:   8    -0.421735145783E+03    0.17625E-03   -0.77843E-04 10810   0.643E-01    0.208E-01
DAV:   9    -0.421735196023E+03   -0.50240E-04   -0.63405E-04 14130   0.114E-01    0.160E-01
DAV:  10    -0.421735205877E+03   -0.98532E-05   -0.68118E-05  8880   0.410E-02
   1 F= -.42173521E+03 E0= -.42173521E+03  d E =-.641847E-34

S12, as DFT relaxed it:
P1; a 4.705, b 9.335, c 15.299, α 87.2, β 89.4, γ 89.0
K 0.809 0.190 0.932
K 0.156 0.329 0.461
K 0.742 0.651 0.530
K 0.084 0.795 0.060
Ca 0.858 0.654 0.827
Ca 0.039 0.330 0.164
Ca 0.793 0.133 0.654
Ca 0.108 0.849 0.339
Ge 0.378 0.438 0.680
Ge 0.666 0.045 0.179
Ge 0.231 0.938 0.814
Ge 0.520 0.545 0.312
Ge 0.451 0.990 0.497
Ge 0.447 0.493 0.996
F 0.021 0.098 0.785
F 0.499 0.996 0.738
F 0.402 0.987 0.256
F 0.880 0.887 0.209
F 0.167 0.489 0.771
F 0.555 0.296 0.743
F 0.343 0.687 0.249
F 0.730 0.494 0.220
F 0.515 0.956 0.092
F 0.956 0.873 0.891
F 0.679 0.413 0.386
F 0.219 0.569 0.606
F 0.645 0.567 0.705
F 0.253 0.416 0.287
F 0.383 0.025 0.902
F 0.938 0.111 0.101
F 0.682 0.910 0.417
F 0.610 0.664 0.999
F 0.277 0.520 0.101
F 0.666 0.147 0.500
F 0.751 0.406 0.048
F 0.617 0.466 0.891
F 0.284 0.321 0.993
F 0.143 0.579 0.943
F 0.235 0.067 0.411
F 0.234 0.833 0.494
F 0.218 0.070 0.577
F 0.666 0.913 0.583
F 0.593 0.378 0.588
F 0.110 0.313 0.649
F 0.860 0.141 0.260
F 0.471 0.212 0.158
F 0.422 0.769 0.835
F 0.037 0.846 0.732
F 0.788 0.669 0.343
F 0.305 0.604 0.404
K has 9 or 10 F at 2.61–3.13 Å; Ca has 7 or 8 F at 2.25–2.62 Å; Ge has 6 F at 1.77–1.83 Å.

The relaxation of S12 on the coarser k-mesh, printed by the script:
step   energy/eV  volume/Å³  force/(eV/Å)  pressure/GPa  cycles
   1   -421.6537    702.779        0.5594         1.757      25
   2  -421.64387    688.815        0.5606         2.882      10
   3  -421.80985    696.736        0.0482        -0.018      15
   4  -421.79639    693.288        0.1089         0.063      15
   5  -421.82202    693.281        0.0522         0.154      14
   6  -421.82425    689.694        0.0951         0.464      19
   7  -421.83268    690.044        0.1158        -0.052      12
   8  -421.84128    689.948        0.0629        -0.013      12
   9  -421.84454    687.217        0.0937         0.192      14
  10  -421.84576    688.099        0.0512        -0.802      14
  11  -421.71486    684.278        0.4941         0.461      15
  12   -421.8349    686.222        0.0848         0.253      13
  13  -421.84525    685.401        0.0841         0.118      14
  14  -421.84907     685.18        0.0494         0.024      14
  15  -421.85282    684.602        0.0612        -0.054      13
  16  -421.85348    683.314        0.0688        -0.054      13
  17  -421.85463    681.875        0.0569        -0.033      14
  18  -421.85677    678.425        0.1004         0.081      13
  19  -421.86227    678.018        0.0847         0.168      12
  20  -421.86203    674.515        0.1435        -0.152      13
  21  -421.85257    669.792         0.295         0.244      12
  22  -421.84623    673.801        0.3105         0.491      16
  23  -421.86351    670.446        0.1635         0.424      15
  24   -421.8681    670.892        0.1798         0.544      13
  25  -421.87772    671.689        0.1524        -0.133      11
  26  -421.88403    670.187         0.075         0.293      13
  27  -421.88661    670.827        0.0676         0.352       5
  28  -421.88962    670.903        0.0539         0.285      11
  29  -421.89089    671.028        0.0405         0.276      12

VASP's OSZICAR for S12, on the final 5×3×2 k-mesh:
       N       E                     dE             d eps       ncg     rms          rms(c)
DAV:   1    -0.421908677315E+03   -0.42191E+03   -0.10080E+01 11780   0.219E+01    0.301E+00
DAV:   2    -0.421889504557E+03    0.19173E-01   -0.17436E+00 14330   0.125E+01    0.523E+00
DAV:   3    -0.421905249008E+03   -0.15744E-01   -0.17917E-01 13070   0.213E+00    0.464E+00
DAV:   4    -0.421898389799E+03    0.68592E-02   -0.21047E-02 14130   0.138E+00    0.371E+00
DAV:   5    -0.421893447731E+03    0.49421E-02   -0.31456E-02 14390   0.130E+00    0.130E+00
DAV:   6    -0.421893816693E+03   -0.36896E-03   -0.63822E-03 15070   0.602E-01    0.877E-01
DAV:   7    -0.421893711344E+03    0.10535E-03   -0.14535E-03 14970   0.440E-01    0.465E-01
DAV:   8    -0.421893665698E+03    0.45646E-04   -0.43779E-04 14500   0.181E-01    0.266E-01
DAV:   9    -0.421893636148E+03    0.29550E-04   -0.27349E-04 15130   0.133E-01    0.140E-01
DAV:  10    -0.421893646036E+03   -0.98883E-05   -0.12276E-04 10830   0.512E-02
   1 F= -.42189365E+03 E0= -.42189365E+03  d E =-.109741E-30

S41, as DFT relaxed it:
P1; a 4.808, b 9.039, c 15.778, α 90.0, β 96.5, γ 90.0
K 0.434 0.820 0.431
K 0.938 0.688 0.927
K 0.194 0.320 0.049
K 0.690 0.187 0.553
Ca 0.877 0.133 0.823
Ca 0.399 0.350 0.334
Ca 0.751 0.633 0.658
Ca 0.230 0.850 0.146
Ge 0.431 0.458 0.807
Ge 0.857 0.557 0.181
Ge 0.197 0.957 0.674
Ge 0.771 0.057 0.300
Ge 0.549 0.997 0.987
Ge 0.080 0.497 0.493
F 0.269 0.008 0.569
F 0.126 0.419 0.210
F 0.357 0.508 0.911
F 0.560 0.192 0.238
F 0.435 0.053 0.087
F 0.247 0.322 0.481
F 0.914 0.672 0.507
F 0.022 0.133 0.686
F 0.050 0.616 0.091
F 0.097 0.913 0.778
F 0.577 0.116 0.389
F 0.605 0.634 0.795
F 0.678 0.427 0.110
F 0.607 0.700 0.150
F 0.350 0.778 0.665
F 0.866 0.877 0.628
F 0.019 0.201 0.330
F 0.951 0.927 0.371
F 0.226 0.072 0.933
F 0.762 0.378 0.853
F 0.517 0.041 0.721
F 0.532 0.413 0.702
F 0.678 0.509 0.270
F 0.067 0.693 0.242
F 0.279 0.278 0.816
F 0.110 0.540 0.759
F 0.951 0.009 0.211
F 0.503 0.919 0.271
F 0.659 0.940 0.887
F 0.715 0.172 0.973
F 0.382 0.822 0.999
F 0.868 0.921 0.041
F 0.403 0.572 0.546
F 0.970 0.440 0.594
F 0.193 0.553 0.393
F 0.760 0.420 0.439
K has 6 or 8 F at 2.52–2.94 Å; Ca has 8 F at 2.26–2.61 Å; Ge has 6 F at 1.77–1.85 Å.

The relaxation of S41 on the coarser k-mesh, printed by the script:
step   energy/eV  volume/Å³  force/(eV/Å)  pressure/GPa  cycles
   1  -421.62798    687.978        0.5205         1.803       5
   2  -421.63232    674.308        0.5206         2.572      12
   3  -421.79232    674.498        0.1028        -0.086      38
   4  -421.79762    679.716         0.126        -0.187      13
   5  -421.81439    678.038        0.0368         0.005      12
   6  -421.81006    673.462        0.0598          0.12      14
   7  -421.81983    675.645        0.0507         0.108      14
   8   -421.8168    676.765        0.0692        -0.118      14
   9  -421.82347    677.188        0.0476        -0.055      12
  10  -421.83017    677.438        0.2001          -0.4      14
  11  -421.83371    678.011        0.4776        -0.813      12
  12  -421.86537     680.03          0.51          -0.9      12
  13  -421.91525    684.878        0.3879         -0.65      14
  14  -421.90923     685.14        0.5214        -0.049      14
  15  -421.95955    679.317        0.3303        -0.332      15
  16  -421.94151    676.983         0.468        -0.049      16
  17  -421.98216    679.711        0.3351        -0.098      14
  18  -421.91345    679.895        0.7971         0.363      17
  19  -421.98709      679.2        0.1998         0.049      13
  20  -421.98399    680.245        0.3063        -0.006      13
  21   -422.0049    680.092        0.0584        -0.344      11
  22  -421.99991    675.917        0.0921          0.24      11
  23  -422.00506    677.626        0.0396         0.208      15
  24  -422.00528    680.663        0.0511        -0.012      14
  25  -422.00734     681.23        0.0323         0.092      12

VASP's OSZICAR for S41, on the final 5×3×2 k-mesh:
       N       E                     dE             d eps       ncg     rms          rms(c)
DAV:   1    -0.422006763201E+03   -0.42201E+03   -0.95429E+00 11580   0.200E+01    0.283E+00
DAV:   2    -0.422010390956E+03   -0.36278E-02   -0.14032E+00 15080   0.102E+01    0.446E+00
DAV:   3    -0.422022121965E+03   -0.11731E-01   -0.10511E-01 13120   0.162E+00    0.428E+00
DAV:   4    -0.422015946979E+03    0.61750E-02   -0.17318E-02 13900   0.142E+00    0.359E+00
DAV:   5    -0.422010489705E+03    0.54573E-02   -0.45690E-02 13210   0.149E+00    0.151E+00
DAV:   6    -0.422010302474E+03    0.18723E-03   -0.75570E-03 14820   0.877E-01    0.110E+00
DAV:   7    -0.422010482499E+03   -0.18002E-03   -0.14868E-03 15620   0.237E-01    0.955E-01
DAV:   8    -0.422010566266E+03   -0.83766E-04   -0.33191E-04 10950   0.290E-01    0.706E-01
DAV:   9    -0.422010542037E+03    0.24228E-04   -0.14655E-03 12570   0.783E-01    0.185E-01
DAV:  10    -0.422010578060E+03   -0.36023E-04   -0.62323E-04 14900   0.132E-01    0.269E-01
DAV:  11    -0.422010585208E+03   -0.71477E-05   -0.24573E-05  7810   0.340E-02
   1 F= -.42201059E+03 E0= -.42201059E+03  d E =-.314955E-43
